# A search for the first reaction for SrMo2PbO6: Sr2Eu2MnMo12Pb7O36

Its self-consistent runs, the preliminary ones and those for corrections included. Energies and band edges depend on the program, functional, cutoff and k-points. VASP's pressures are less well converged than its energies
| Program | Functional | Cutoff (eV) | Cell | Å³/atom | k-points | Energy (eV) | Pressure (GPa) | Largest force (eV/Å) |
| --- | --- | --- | --- | --- | --- | --- | --- | --- |
| VASP | r2scan+rvv10 (spin) | 500 | Mo4O8 | 10.994 | 15 | −178.68753 |  | 0.0828 |
| VASP | r2scan+rvv10 | 600 | Mo4O8 | 10.892 | 26 | −178.70327 | 0.085 | 0.0277 |
| VASP | r2scan+rvv10 (spin) | 500 | Mo4O8 | 10.892 | 33 | −178.69030 |  | 0.0948 |
| VASP | r2scan+rvv10 | 500 | Mo4O8 | 10.892 | 33 | −178.69030 |  | 0.0957 |
| VASP | r2scan+rvv10 (spin) | 500 | Mo4O8 | 10.892 | 33 | −178.68985 |  | 0.0837 |
| VASP | r2scan+rvv10 (spin) | 500 | Mo4O8 | 10.892 | 33 | −178.69030 |  | 0.0964 |
| VASP | r2scan+rvv10 | 600 | Mo4O8 | 10.892 | 108 | −178.70754 | 0.077 | 0.1008 |
| VASP | r2scan+rvv10 (spin) | 500 | Sr2Mo2O8 | 14.609 | 14 | −172.21588 |  | 0.2178 |
| VASP | r2scan+rvv10 | 600 | Sr2Mo2O8 | 14.387 | 8 | −172.25521 | 0.133 | 0.0395 |
| VASP | r2scan+rvv10 | 600 | Sr2Mo2O8 | 14.387 | 44 | −172.25637 | 0.137 | 0.0401 |
| VASP | r2scan+rvv10 | 600 | C1O2 | 650.000 | 1 | −25.19194 | −0.000 | 0.0065 |
| VASP | r2scan+rvv10 | 600 | C1O2 | 650.000 | 1 | −25.19194 | −0.000 | 0.0066 |
| VASP | r2scan+rvv10 (spin) | 500 | C4O8 | 17.268 | 4 | −101.83379 |  | 0.3835 |
| VASP | r2scan+rvv10 | 600 | C4O8 | 13.412 | 4 | −102.13508 | −0.073 | 0.0234 |
| VASP | r2scan+rvv10 | 600 | C4O8 | 13.446 | 4 | −102.13466 | −0.009 | 0.0006 |
| VASP | r2scan+rvv10 | 600 | C4O8 | 13.446 | 15 | −102.13500 | −0.185 | 0.0004 |
| VASP | r2scan+rvv10 (spin) | 500 | C4O8 | 14.733 | 6 | −102.00402 |  | 0.3249 |
| VASP | r2scan+rvv10 | 600 | C4O8 | 13.441 | 4 | −102.13432 | −0.038 | 0.0099 |
| VASP | r2scan+rvv10 | 600 | C4O8 | 13.441 | 15 | −102.13514 | −0.208 | 0.0097 |
| VASP | r2scan+rvv10 (spin) | 500 | C2O4 | 14.759 | 18 | −50.96311 |  | 0.3321 |
| VASP | r2scan+rvv10 | 600 | C2O4 | 13.429 | 15 | −51.01568 | −0.078 | 0.0307 |
| VASP | r2scan+rvv10 | 600 | C2O4 | 13.429 | 60 | −51.01582 | −0.233 | 0.0301 |
| VASP | r2scan+rvv10 (spin) | 500 | Mo2Pb2O8 | 14.914 | 8 | −234.60761 |  | 0.0314 |
| VASP | r2scan+rvv10 | 600 | Mo2Pb2O8 | 14.733 | 5 | −234.62313 | −0.014 | 0.0085 |
| VASP | r2scan+rvv10 | 600 | Mo2Pb2O8 | 14.733 | 24 | −234.62526 | −0.070 | 0.0069 |
| VASP | r2scan+rvv10 (spin) | 500 | Pb3Sr1Mo4O16 | 14.854 | 10 | −438.01197 |  | 0.1093 |
| VASP | r2scan+rvv10 | 600 | Pb3Sr1Mo4O16 | 14.643 | 7 | −438.07204 | −0.028 | 0.0239 |
| VASP | r2scan+rvv10 | 600 | Pb3Sr1Mo4O16 | 14.643 | 42 | −438.06976 | −0.035 | 0.0267 |
| VASP | r2scan+rvv10 | 600 | O1H2 | 650.000 | 1 | −15.06425 | −0.002 | 0.0013 |
| VASP | r2scan+rvv10 | 600 | O1H2 | 650.000 | 1 | −15.06427 | −0.002 | 0.0012 |
| VASP | r2scan+rvv10 (spin) | 500 | H24O12 | 7.553 | 6 | −189.25167 |  | 0.1471 |
| VASP | r2scan+rvv10 | 600 | H24O12 | 7.623 | 6 | −189.36414 | 0.038 | 0.0126 |
| VASP | r2scan+rvv10 | 600 | H24O12 | 7.623 | 16 | −189.36346 | −0.243 | 0.0133 |
| VASP | r2scan+rvv10 (spin) | 500 | H24O12 | 7.799 | 6 | −189.14530 |  | 0.1302 |
| VASP | r2scan+rvv10 | 600 | H24O12 | 7.701 | 6 | −189.29033 | 0.054 | 0.0072 |
| VASP | r2scan+rvv10 | 600 | H24O12 | 7.701 | 18 | −189.29000 | −0.189 | 0.0077 |
| VASP | r2scan+rvv10 (spin) | 500 | H8O4 | 6.227 | 12 | −63.04217 |  | 0.1829 |
| VASP | r2scan+rvv10 | 600 | H8O4 | 6.065 | 12 | −63.09342 | 0.128 | 0.0228 |
| VASP | r2scan+rvv10 | 600 | H8O4 | 6.065 | 40 | −63.09322 | −0.156 | 0.0229 |
| VASP | r2scan+rvv10 (spin) | 500 | Sr2H8O6 | 9.325 | 12 | −127.72905 |  | 0.1914 |
| VASP | r2scan+rvv10 | 600 | Sr2H8O6 | 9.164 | 10 | −127.77882 | 0.001 | 0.0166 |
| VASP | r2scan+rvv10 | 600 | Sr2H8O6 | 9.164 | 36 | −127.77913 | −0.117 | 0.0167 |
| VASP | r2scan+rvv10 (spin) | 500 | Mo2H2O4 | 11.087 | 18 | −94.36083 |  | 0.8749 |
| VASP | r2scan+rvv10 (spin) | 600 | Mo2H2O4 | 10.460 | 14 | −94.59596 | −0.050 | 0.0089 |
| VASP | r2scan+rvv10 | 500 | Mo2H2O4 | 10.460 | 18 | −91.97428 |  | 0.9184 |
| VASP | r2scan+rvv10 (spin) | 500 | Mo2H2O4 | 10.460 | 18 | −94.58543 |  | 0.0466 |
| VASP | r2scan+rvv10 (spin) | 500 | Mo2H2O4 | 10.460 | 18 | −94.69498 |  | 0.2675 |
| VASP | r2scan+rvv10 (spin) | 500 | Mo4H4O8 | 10.460 | 10 | −189.22417 |  | 0.0771 |
| VASP | r2scan+rvv10 (spin) | 500 | Mo4H4O8 | 10.460 | 13 | −189.37634 |  | 0.3205 |
| VASP | r2scan+rvv10 (spin) | 500 | Mo4H4O8 | 10.460 | 10 | −189.38105 |  | 0.2865 |
| VASP | r2scan+rvv10 (spin) | 500 | Mo4H4O8 | 10.460 | 16 | −189.36787 |  | 0.3074 |
| VASP | r2scan+rvv10 (spin) | 500 | Mo2H2O4 | 10.460 | 24 | −94.58468 |  | 0.0476 |
| VASP | r2scan+rvv10 (spin) | 500 | Mo4H4O8 | 10.460 | 14 | −189.37992 |  | 0.3270 |
| VASP | r2scan+rvv10 (spin) | 600 | Mo2H2O4 | 9.448 | 14 | −95.83027 | −0.087 | 0.0302 |
| VASP | r2scan+rvv10 (spin) | 600 | Mo2H2O4 | 9.448 | 21 | −95.83287 | −0.017 | 0.0218 |
| VASP | r2scan+rvv10 (spin) | 600 | Mo4H4O8 | 9.446 | 8 | −191.66094 | −0.002 | 0.0088 |
| VASP | r2scan+rvv10 (spin) | 600 | Mo4H4O8 | 9.448 | 14 | −191.66086 | 0.070 | 0.0098 |
| VASP | r2scan+rvv10 (spin) | 600 | Mo2H2O4 | 9.448 | 88 | −95.83300 | −0.060 | 0.0241 |
| VASP | r2scan+rvv10 (spin) | 600 | Mo4H4O8 | 9.448 | 48 | −191.66566 | −0.088 | 0.0212 |
| VASP | r2scan+rvv10 (spin) | 500 | Mo2H2O4 | 11.087 | 52 | −94.36085 |  | 0.8745 |
| VASP | r2scan+rvv10 (spin) | 500 | Mo2H2O4 | 11.087 | 52 | −94.45497 |  | 0.6416 |
| VASP | r2scan+rvv10 (spin) | 500 | Mo4H4O8 | 11.087 | 28 | −188.76868 |  | 0.8635 |
| VASP | r2scan+rvv10 (spin) | 500 | Mo2H2O4 | 11.087 | 53 | −94.35972 |  | 0.8742 |
| VASP | r2scan+rvv10 (spin) | 600 | Mo2H2O4 | 9.445 | 14 | −95.82963 | −0.043 | 0.0350 |
| VASP | r2scan+rvv10 (spin) | 600 | Mo2H2O4 | 9.446 | 21 | −95.83285 | 0.028 | 0.0105 |
| VASP | r2scan+rvv10 (spin) | 500 | Mo2H2O4 | 9.448 | 56 | −95.76451 |  | 0.2579 |
| VASP | r2scan+rvv10 (spin) | 500 | Mo2H2O4 | 9.448 | 56 | −95.82491 |  | 0.0380 |
| VASP | r2scan+rvv10 (spin) | 500 | Mo4H4O8 | 9.448 | 53 | −191.54839 |  | 0.6558 |
| VASP | r2scan+rvv10 (spin) | 500 | Mo2H2O4 | 9.448 | 64 | −95.76101 |  | 0.2381 |
| VASP | r2scan+rvv10 (spin) | 600 | Mo4H4O8 | 9.240 | 19 | −191.89155 | −0.081 | 0.0240 |
| VASP | r2scan+rvv10 (spin) | 600 | Mo4H4O8 | 9.240 | 19 | −191.89150 | −0.074 | 0.0253 |
| VASP | r2scan+rvv10 | 600 | Mo4H4O8 | 9.105 | 31 | −192.05106 | 0.012 | 0.0187 |
| VASP | r2scan+rvv10 | 600 | Mo2H2O4 | 8.988 | 14 | −95.93032 | 0.072 | 0.0294 |
| VASP | r2scan+rvv10 | 600 | Mo2H2O4 | 9.046 | 35 | −96.05758 | 0.025 | 0.0102 |
| VASP | r2scan+rvv10 | 600 | Mo2H2O4 | 9.046 | 180 | −96.02397 | 0.128 | 0.1935 |
